# More states and competing phases in DFT: K2AgPb3AuO6

DFT here is VASP in r²SCAN+rVV10.

KAuO2, as DFT relaxed it:
Pmmm; a 3.017, b 3.512, c 5.797, α 90.0, β 90.0, γ 90.0
K 1g 0.000 0.500 0.500
Au 1a 0.000 0.000 0.000
O 2s 0.500 0.000 0.770
K has 8 O at 2.79 Å; Au has 4 O at 2.01 Å.

The relaxation of KAuO2 on the coarser k-mesh, printed by the script:
step  energy/eV  volume/Å³  force/(eV/Å)  pressure/GPa  cycles
   1  -72.84864     63.654        0.0593        -1.049       8
   2    -72.857     62.387         0.064        -0.118      11
   3   -72.8617     61.435        0.0064         0.109       9

VASP's OSZICAR for KAuO2, on the final 8×7×4 k-mesh:
       N       E                     dE             d eps       ncg     rms          rms(c)
DAV:   1    -0.728804565199E+02   -0.72880E+02   -0.72518E-01  5976   0.130E+01    0.535E+00
DAV:   2    -0.728614296598E+02    0.19027E-01   -0.78012E-02  8944   0.527E+00    0.238E+00
DAV:   3    -0.728612420390E+02    0.18762E-03   -0.89590E-03  8912   0.180E+00    0.147E+00
DAV:   4    -0.728608609811E+02    0.38106E-03   -0.16973E-03  8136   0.577E-01    0.150E-01
DAV:   5    -0.728608390816E+02    0.21900E-04   -0.23766E-04  8392   0.152E-01    0.108E-01
DAV:   6    -0.728608471452E+02   -0.80636E-05   -0.30750E-05  7592   0.867E-02    0.382E-02
DAV:   7    -0.728608403383E+02    0.68069E-05   -0.12850E-05  8968   0.821E-02    0.707E-03
DAV:   8    -0.728608405603E+02   -0.22204E-06   -0.29553E-06  5152   0.975E-03
   1 F= -.72860841E+02 E0= -.72860841E+02  d E =-.841083E-19

KAgO, as DFT relaxed it:
I4/mmm; a 9.759, b 9.759, c 5.392, α 90.0, β 90.0, γ 90.0
K 8j 0.000 0.320 0.500
Ag 8h 0.350 0.350 0.500
O 8i 0.203 0.500 0.500
K has 4 O at 2.65–2.71 Å; Ag has 2 O at 2.05 Å.

The relaxation of KAgO on the coarser k-mesh, printed by the script:
step   energy/eV  volume/Å³  force/(eV/Å)  pressure/GPa  cycles
   1  -141.43426    264.241        0.0371        -0.884       9
   2  -141.45407    258.991        0.0323        -0.229      13
   3  -141.45711    256.775        0.0127         0.012      13

VASP's OSZICAR for KAgO, on the final 5×4×4 k-mesh:
       N       E                     dE             d eps       ncg     rms          rms(c)
DAV:   1    -0.141505691593E+03   -0.14151E+03   -0.26603E+00  5472   0.124E+01    0.242E+00
DAV:   2    -0.141456990645E+03    0.48701E-01   -0.27709E-01  7728   0.606E+00    0.952E-01
DAV:   3    -0.141458470610E+03   -0.14800E-02   -0.36499E-02  7152   0.159E+00    0.663E-01
DAV:   4    -0.141458279017E+03    0.19159E-03   -0.83633E-03  7288   0.860E-01    0.262E-01
DAV:   5    -0.141457666752E+03    0.61226E-03   -0.25833E-03  7696   0.500E-01    0.132E-01
DAV:   6    -0.141457718371E+03   -0.51619E-04   -0.46162E-04  6768   0.121E-01    0.101E-01
DAV:   7    -0.141457712119E+03    0.62518E-05   -0.15861E-04  6976   0.117E-01    0.521E-02
DAV:   8    -0.141457722929E+03   -0.10810E-04   -0.26369E-05  5736   0.564E-02    0.167E-02
DAV:   9    -0.141457722693E+03    0.23590E-06   -0.39242E-06  3184   0.233E-02
   1 F= -.14145772E+03 E0= -.14145772E+03  d E =-.313995E-40

KAuO, as DFT relaxed it:
I4/mmm; a 9.635, b 9.635, c 5.432, α 90.0, β 90.0, γ 90.0
K 8j 0.811 0.500 0.000
Au 8h 0.654 0.346 0.500
O 8i 0.202 0.500 0.500
K has 4 O at 2.67–2.72 Å; Au has 2 O at 2.03 Å.

The relaxation of KAuO on the coarser k-mesh, printed by the script:
step   energy/eV  volume/Å³  force/(eV/Å)  pressure/GPa  cycles
   1  -264.80739    261.029         0.036        -1.171       9
   2  -264.83393    255.842        0.0407        -0.409      17
   3  -264.84178    252.871        0.0137        -0.071      12
   4  -264.84193    252.151        0.0037         0.075      12

VASP's OSZICAR for KAuO, on the final 5×4×4 k-mesh:
       N       E                     dE             d eps       ncg     rms          rms(c)
DAV:   1    -0.264901791403E+03   -0.26490E+03   -0.30055E+00  7504   0.146E+01    0.650E+00
DAV:   2    -0.264842871410E+03    0.58920E-01   -0.20116E-01  7944   0.509E+00    0.448E+00
DAV:   3    -0.264843383240E+03   -0.51183E-03   -0.72356E-02  8112   0.213E+00    0.170E+00
DAV:   4    -0.264842499548E+03    0.88369E-03   -0.12839E-02  7736   0.114E+00    0.297E-01
DAV:   5    -0.264842289832E+03    0.20972E-03   -0.15037E-03  8504   0.524E-01    0.815E-02
DAV:   6    -0.264842290884E+03   -0.10521E-05   -0.24657E-04  6792   0.104E-01    0.583E-02
DAV:   7    -0.264842290116E+03    0.76796E-06   -0.59467E-05  6288   0.968E-02    0.313E-02
DAV:   8    -0.264842297499E+03   -0.73832E-05   -0.23734E-05  5736   0.308E-02    0.129E-02
DAV:   9    -0.264842295380E+03    0.21196E-05   -0.23132E-06  3496   0.327E-02
   1 F= -.26484230E+03 E0= -.26484230E+03  d E =-.198459E-93

Ag2PbO2, as DFT relaxed it:
C2/c; a 8.611, b 8.686, c 6.017, α 90.0, β 130.5, γ 90.0
Ag 4b 0.500 0.000 0.000
Ag 4c 0.250 0.250 0.000
Pb 4e 0.500 0.375 0.750
O 8f 0.809 0.053 0.744
Ag has 2 O at 2.09 Å; Pb has 4 O at 2.24–2.42 Å.

The relaxation of Ag2PbO2 on the coarser k-mesh, printed by the script:
step   energy/eV  volume/Å³  force/(eV/Å)  pressure/GPa  cycles
   1  -215.69423    176.849        0.0416        -1.509      10
   2  -215.71588    173.322        0.0415         -0.68      11
   3  -215.72276    170.865        0.0122         0.109      11
   4  -215.72286    171.137        0.0007        -0.002      12

VASP's OSZICAR for Ag2PbO2, on the final 5×5×5 k-mesh:
       N       E                     dE             d eps       ncg     rms          rms(c)
DAV:   1    -0.215793087193E+03   -0.21579E+03   -0.25841E+00  9226   0.151E+01    0.207E+00
DAV:   2    -0.215719634627E+03    0.73453E-01   -0.34774E-01 11068   0.678E+00    0.980E-01
DAV:   3    -0.215720888955E+03   -0.12543E-02   -0.29556E-02 10962   0.203E+00    0.553E-01
DAV:   4    -0.215720465900E+03    0.42306E-03   -0.62578E-03  9996   0.867E-01    0.104E-01
DAV:   5    -0.215720541560E+03   -0.75660E-04   -0.77047E-04 12138   0.273E-01    0.430E-02
DAV:   6    -0.215720570285E+03   -0.28725E-04   -0.67252E-05  9676   0.896E-02    0.152E-02
DAV:   7    -0.215720573219E+03   -0.29333E-05   -0.19536E-05  7683   0.447E-02
   1 F= -.21572057E+03 E0= -.21572057E+03  d E =-.500707E-35

Ag5Pb2O6, as DFT relaxed it:
P-31m; a 5.924, b 5.924, c 6.443, α 90.0, β 90.0, γ 120.0
Ag 2e 0.000 0.000 0.225
Ag 3f 0.000 0.500 0.000
Pb 2d 0.667 0.333 0.500
O 6k 0.623 0.623 0.308
Ag has 2 or 3 O at 2.11–2.30 Å; Pb has 6 O at 2.23 Å.

The relaxation of Ag5Pb2O6 on the coarser k-mesh, printed by the script:
step   energy/eV  volume/Å³  force/(eV/Å)  pressure/GPa  cycles
   1  -247.27365    198.144        0.1811        -1.442      10
   2  -247.29415    195.563        0.0111         0.127      11
   3  -247.29443      195.8        0.0017         0.011      13

VASP's OSZICAR for Ag5Pb2O6, on the final 7×7×5 k-mesh:
       N       E                     dE             d eps       ncg     rms          rms(c)
DAV:   1    -0.247355084479E+03   -0.24736E+03   -0.27276E+00  9336   0.148E+01    0.183E+00
DAV:   2    -0.247304526497E+03    0.50558E-01   -0.30435E-01 11152   0.673E+00    0.957E-01
DAV:   3    -0.247304008500E+03    0.51800E-03   -0.50265E-02 10608   0.213E+00    0.555E-01
DAV:   4    -0.247303300014E+03    0.70849E-03   -0.74988E-03 10720   0.104E+00    0.147E-01
DAV:   5    -0.247303116204E+03    0.18381E-03   -0.15478E-03 11848   0.393E-01    0.392E-02
DAV:   6    -0.247303160656E+03   -0.44452E-04   -0.22703E-04 10912   0.159E-01    0.271E-02
DAV:   7    -0.247303150434E+03    0.10222E-04   -0.12472E-05  6040   0.557E-02    0.989E-03
DAV:   8    -0.247303153232E+03   -0.27984E-05   -0.80379E-06  4912   0.292E-02
   1 F= -.24730315E+03 E0= -.24729930E+03  d E =-.771178E-02

PbAu2O4, as DFT relaxed it:
I41/a (origin choice 1); a 6.220, b 6.220, c 10.224, α 90.0, β 90.0, γ 90.0
Pb 4a 0.500 0.500 0.500
Au 8d 0.250 0.000 0.375
O 16f 0.352 0.721 0.298
Pb has 8 O at 2.63–2.64 Å; Au has 4 O at 2.01 Å.

The relaxation of PbAu2O4 on the coarser k-mesh, printed by the script:
step   energy/eV  volume/Å³  force/(eV/Å)  pressure/GPa  cycles
   1   -363.5735    202.622        0.1201        -2.015       8
   2  -363.61466    197.804        0.0081         0.014      11
   3  -363.61489    197.774        0.0026         0.059      11

VASP's OSZICAR for PbAu2O4, on the final 5×5×5 k-mesh:
       N       E                     dE             d eps       ncg     rms          rms(c)
DAV:   1    -0.363633819832E+03   -0.36363E+03   -0.30550E+00  6764   0.188E+01    0.892E+00
DAV:   2    -0.363616094494E+03    0.17725E-01   -0.22828E-01  7692   0.561E+00    0.499E+00
DAV:   3    -0.363617036908E+03   -0.94241E-03   -0.32793E-02  7116   0.287E+00    0.167E+00
DAV:   4    -0.363617319765E+03   -0.28286E-03   -0.47146E-03  7404   0.799E-01    0.198E-01
DAV:   5    -0.363616920206E+03    0.39956E-03   -0.20755E-03  7700   0.594E-01    0.108E-01
DAV:   6    -0.363616942137E+03   -0.21931E-04   -0.20832E-04  6964   0.147E-01    0.788E-02
DAV:   7    -0.363616948387E+03   -0.62503E-05   -0.23849E-05  5044   0.864E-02    0.232E-02
DAV:   8    -0.363616950082E+03   -0.16947E-05   -0.19442E-05  3868   0.458E-02
   1 F= -.36361695E+03 E0= -.36361695E+03  d E =-.536021E-29

Ag2O, as DFT relaxed it:
Pn-3m (origin choice 1); a 4.728, b 4.728, c 4.728, α 90.0, β 90.0, γ 90.0
Ag 4c 0.250 0.250 0.750
O 2a 0.000 0.000 0.000
Ag has 2 O at 2.05 Å.

The relaxation of Ag2O on the coarser k-mesh, printed by the script:
step  energy/eV  volume/Å³  force/(eV/Å)  pressure/GPa  cycles
   1  -87.39043    108.098             0        -1.761       8
   2  -87.40432    105.951             0        -0.073      11
   3  -87.40377    105.719             0         0.078      12

VASP's OSZICAR for Ag2O, on the final 5×5×5 k-mesh:
       N       E                     dE             d eps       ncg     rms          rms(c)
DAV:   1    -0.874570140152E+02   -0.87457E+02   -0.18043E+00  1808   0.119E+01    0.171E+00
DAV:   2    -0.874097896110E+02    0.47224E-01   -0.22525E-01  2240   0.455E+00    0.825E-01
DAV:   3    -0.874086753037E+02    0.11143E-02   -0.39558E-03  1776   0.664E-01    0.451E-01
DAV:   4    -0.874074281139E+02    0.12472E-02   -0.25611E-03  2000   0.520E-01    0.476E-02
DAV:   5    -0.874074503049E+02   -0.22191E-04   -0.91791E-05  2064   0.875E-02    0.243E-02
DAV:   6    -0.874074694539E+02   -0.19149E-04   -0.16510E-05  2048   0.291E-02    0.367E-03
DAV:   7    -0.874074689930E+02    0.46085E-06   -0.76695E-07  1056   0.957E-03
   1 F= -.87407469E+02 E0= -.87407469E+02  d E =-.153097E-10

Pb3O4, as DFT relaxed it:
P42/mbc; a 8.821, b 8.821, c 6.608, α 90.0, β 90.0, γ 90.0
Pb 8h 0.161 0.856 0.500
Pb 4d 0.000 0.500 0.750
O 8h 0.863 0.406 0.500
O 8g 0.172 0.328 0.750
Pb has 3 or 6 O at 2.15–2.33 Å.

The relaxation of Pb3O4 on the coarser k-mesh, printed by the script:
step   energy/eV  volume/Å³  force/(eV/Å)  pressure/GPa  cycles
   1  -792.21768    529.253        0.0635        -1.133       9
   2  -792.27218    518.736         0.067        -0.239      11
   3  -792.28348    514.179        0.0127         0.021      11

VASP's OSZICAR for Pb3O4, on the final 4×3×3 k-mesh:
       N       E                     dE             d eps       ncg     rms          rms(c)
DAV:   1    -0.792292089632E+03   -0.79229E+03   -0.42488E+00  3948   0.185E+01    0.176E+00
DAV:   2    -0.792298979406E+03   -0.68898E-02   -0.68507E-01  5192   0.450E+00    0.925E-01
DAV:   3    -0.792303780776E+03   -0.48014E-02   -0.57064E-02  5496   0.126E+00    0.494E-01
DAV:   4    -0.792305535882E+03   -0.17551E-02   -0.11549E-02  5432   0.114E+00    0.179E-01
DAV:   5    -0.792305218644E+03    0.31724E-03   -0.20957E-03  5680   0.360E-01    0.428E-02
DAV:   6    -0.792305255536E+03   -0.36892E-04   -0.55648E-04  5392   0.147E-01    0.199E-02
DAV:   7    -0.792305257220E+03   -0.16835E-05   -0.32408E-05  2960   0.551E-02
   1 F= -.79230526E+03 E0= -.79230526E+03  d E =-.382216E-48

K2PbO3, as DFT relaxed it:
P63/mcm; a 5.989, b 5.989, c 12.314, α 90.0, β 90.0, γ 120.0
K 6g 0.690 0.690 0.750
K 2b 0.000 0.000 0.500
Pb 4d 0.333 0.667 0.000
O 12k 0.615 0.615 0.399
K has 6 O at 2.59–2.80 Å; Pb has 6 O at 2.24 Å.

The relaxation of K2PbO3 on the coarser k-mesh, printed by the script:
step   energy/eV  volume/Å³  force/(eV/Å)  pressure/GPa  cycles
   1  -391.68246    389.275        0.0463        -1.131       8
   2  -391.70719     381.54        0.0499          0.25      14
   3  -391.71026    382.486        0.0028         0.078      20

VASP's OSZICAR for K2PbO3, on the final 5×5×2 k-mesh:
       N       E                     dE             d eps       ncg     rms          rms(c)
DAV:   1    -0.391710568433E+03   -0.39171E+03   -0.46869E+00  3544   0.162E+01    0.262E+00
DAV:   2    -0.391717778282E+03   -0.72098E-02   -0.40011E-01  4880   0.501E+00    0.169E+00
DAV:   3    -0.391723109994E+03   -0.53317E-02   -0.37721E-02  4176   0.132E+00    0.744E-01
DAV:   4    -0.391724202780E+03   -0.10928E-02   -0.47075E-03  4688   0.493E-01    0.130E-01
DAV:   5    -0.391724247595E+03   -0.44815E-04   -0.64079E-04  4248   0.221E-01    0.830E-02
DAV:   6    -0.391724238971E+03    0.86241E-05   -0.45873E-05  3480   0.469E-02    0.230E-02
DAV:   7    -0.391724229794E+03    0.91766E-05   -0.11661E-05  2256   0.397E-02    0.125E-02
DAV:   8    -0.391724227702E+03    0.20919E-05   -0.10572E-05  2328   0.218E-02
   1 F= -.39172423E+03 E0= -.39172423E+03  d E =-.340594E-77

Ag3Au, as DFT relaxed it:
I4/mmm; a 4.067, b 4.067, c 8.254, α 90.0, β 90.0, γ 90.0
Ag 4d 0.000 0.500 0.750
Ag 2b 0.500 0.500 0.000
Au 2a 0.000 0.000 0.000
Ag has 12 neighbours at 2.88–2.90 Å; Au has 12 neighbours at 2.88–2.90 Å.

The relaxation of Ag3Au on the coarser k-mesh, printed by the script:
step   energy/eV  volume/Å³  force/(eV/Å)  pressure/GPa  cycles
   1   -105.9473      70.27             0        -3.285       9
   2  -105.97078     67.986             0         0.476      12
   3  -105.97116     68.267             0        -0.045      13

VASP's OSZICAR for Ag3Au, on the final 9×9×8 k-mesh:
       N       E                     dE             d eps       ncg     rms          rms(c)
DAV:   1    -0.105997704439E+03   -0.10600E+03   -0.14265E+00 27380   0.124E+01    0.301E+00
DAV:   2    -0.105958759537E+03    0.38945E-01   -0.15976E-01 34851   0.606E+00    0.252E+00
DAV:   3    -0.105958104088E+03    0.65545E-03   -0.16420E-02 31958   0.125E+00    0.133E+00
DAV:   4    -0.105957229162E+03    0.87493E-03   -0.23528E-03 27787   0.984E-01    0.476E-02
DAV:   5    -0.105957220164E+03    0.89986E-05   -0.36578E-04 33822   0.431E-01    0.408E-02
DAV:   6    -0.105957241784E+03   -0.21620E-04   -0.75698E-05 36118   0.116E-01    0.271E-02
DAV:   7    -0.105957256456E+03   -0.14672E-04   -0.85709E-06 26279   0.570E-02    0.328E-03
DAV:   8    -0.105957258666E+03   -0.22101E-05   -0.59477E-07 12765   0.224E-02    0.144E-03
DAV:   9    -0.105957258320E+03    0.34658E-06   -0.55513E-07 11873   0.101E-02
   1 F= -.10595726E+03 E0= -.10595467E+03  d E =-.517677E-02

AgAu3, as DFT relaxed it:
Pm-3m; a 4.096, b 4.096, c 4.096, α 90.0, β 90.0, γ 90.0
Ag 1b 0.500 0.500 0.500
Au 3d 0.500 0.000 0.000
Ag has 12 neighbours at 2.90 Å; Au has 12 neighbours at 2.90 Å.

The relaxation of AgAu3 on the coarser k-mesh, printed by the script:
step   energy/eV  volume/Å³  force/(eV/Å)  pressure/GPa  cycles
   1  -167.15879     70.745             0        -3.004       9
   2  -167.17318     69.035             0         0.418      10
   3  -167.17316     69.239             0        -0.022      12
   4   -167.2766     69.239             0        -1.047       9
   5  -167.27827     68.722             0         0.089      11

VASP's OSZICAR for AgAu3, on the final 8×8×8 k-mesh:
       N       E                     dE             d eps       ncg     rms          rms(c)
DAV:   1    -0.167386850315E+03   -0.16739E+03   -0.17818E+00  7376   0.155E+01    0.565E+00
DAV:   2    -0.167282608339E+03    0.10424E+00   -0.45861E-01  8544   0.129E+01    0.521E+00
DAV:   3    -0.167281377993E+03    0.12303E-02   -0.44641E-02  6432   0.260E+00    0.326E+00
DAV:   4    -0.167281196020E+03    0.18197E-03   -0.68193E-03  7600   0.850E-01    0.120E-01
DAV:   5    -0.167281122016E+03    0.74005E-04   -0.65999E-04  7680   0.525E-01    0.584E-02
DAV:   6    -0.167281142212E+03   -0.20196E-04   -0.66282E-05  7968   0.996E-02    0.157E-02
DAV:   7    -0.167281150063E+03   -0.78516E-05   -0.68572E-06  5792   0.330E-02    0.333E-03
DAV:   8    -0.167281151163E+03   -0.10997E-05   -0.29599E-07  3840   0.970E-03
   1 F= -.16728115E+03 E0= -.16727827E+03  d E =-.577188E-02

Ag, as DFT relaxed it:
Fm-3m; a 4.077, b 4.077, c 4.077, α 90.0, β 90.0, γ 90.0
Ag 4a 0.000 0.000 0.000
Ag has 12 neighbours at 2.88 Å.

The relaxation of Ag on the coarser k-mesh, printed by the script:
step  energy/eV  volume/Å³  force/(eV/Å)  pressure/GPa  cycles
   1  -18.77805     17.445             0        -3.073       8
   2  -18.78303     16.865             0         0.526      11
   3  -18.78316     16.947             0        -0.042      11

VASP's OSZICAR for Ag, on the final 14×14×14 k-mesh:
       N       E                     dE             d eps       ncg     rms          rms(c)
DAV:   1    -0.187787582060E+02   -0.18779E+02   -0.31800E-01  8416   0.785E+00    0.956E-01
DAV:   2    -0.187648945423E+02    0.13864E-01   -0.16032E-02  7904   0.272E+00    0.458E-01
DAV:   3    -0.187645591270E+02    0.33542E-03   -0.11151E-03  6632   0.341E-01    0.224E-01
DAV:   4    -0.187640734386E+02    0.48569E-03   -0.45088E-04  7256   0.281E-01    0.179E-02
DAV:   5    -0.187640851559E+02   -0.11717E-04   -0.10722E-05  6832   0.247E-02    0.825E-03
DAV:   6    -0.187640864264E+02   -0.12705E-05   -0.80775E-07  6624   0.837E-03    0.156E-03
DAV:   7    -0.187640862530E+02    0.17341E-06   -0.16394E-07  5544   0.361E-03
   1 F= -.18764086E+02 E0= -.18763301E+02  d E =-.157020E-02
